# Phonons of SiO2 in DFT: Sr2CdSi6Pb3O18

Calculated with VASP (r²SCAN+rVV10) and phonopy.

## The displacements

| Run | Atom | Displacement (Å) | Energy above the undisplaced cell (meV) | Restoring force over displacement (eV/Å²) | Electronic steps |
| --- | --- | --- | --- | --- | --- |
| 1 | O 1 | −0.0100 −0.0173 0.0000 | 12.87 | 41.261 | 9 |
| 2 | O 1 | −0.0200 0.0000 0.0000 | 7.73 | 15.909 | 9 |
| 3 | O 1 | 0.0000 0.0000 −0.0200 | 9.71 | 26.942 | 9 |
| 4 | Si 49 | −0.0100 −0.0173 0.0000 | 14.61 | 50.505 | 9 |
| 5 | Si 49 | 0.0000 0.0000 −0.0200 | 14.46 | 49.474 | 9 |
| 6 | O 1 | 0.0100 0.0173 0.0000 | 13.21 | 43.574 | 9 |
| 7 | O 1 | 0.0200 0.0000 0.0000 | 7.86 | 16.355 | 9 |
| 8 | O 1 | 0.0000 0.0000 0.0200 | 9.98 | 25.938 | 9 |
| 9 | Si 49 | 0.0100 0.0173 0.0000 | 14.23 | 48.064 | 9 |
| 10 | Si 49 | 0.0000 0.0000 0.0200 | 14.45 | 49.473 | 9 |

## The run that the report quotes

```
DAV:   3    -0.704709183707E+03    0.93023E-02   -0.36786E-01   792   0.143E+00    0.205E+00
DAV:   4    -0.704690137434E+03    0.19046E-01   -0.65780E-02   800   0.918E-01    0.252E-01
DAV:   5    -0.704690176716E+03   -0.39282E-04   -0.41649E-03   808   0.223E-01    0.569E-02
DAV:   6    -0.704690221911E+03   -0.45195E-04   -0.11805E-04   800   0.392E-02    0.411E-02
DAV:   7    -0.704690252177E+03   -0.30266E-04   -0.36840E-05   784   0.225E-02    0.924E-03
DAV:   8    -0.704690257659E+03   -0.54817E-05   -0.25393E-06   464   0.954E-03    0.438E-03
DAV:   9    -0.704690256276E+03    0.13825E-05   -0.11512E-06   440   0.555E-03
   1 F= -.70469026E+03 E0= -.70469026E+03  d E =-.115894E-25
```

```
  FREE ENERGIE OF THE ION-ELECTRON SYSTEM (eV)
  ---------------------------------------------------
  free  energy   TOTEN  =      -704.69025628 eV

  energy  without entropy=     -704.69025628  energy(sigma->0) =     -704.69025628
 POSITION                                       TOTAL-FORCE (eV/Angst)
 -----------------------------------------------------------------------------------
     -5.97714     -5.38326     -7.76040         0.000230     -0.205730     -0.305763
    -10.84149     -5.38326     -7.76040        -0.003145     -0.004886     -0.018532
     -8.40931     -1.17060     -7.76040        -0.001239     -0.002054     -0.015179
     -3.54496     -1.17060     -7.76040        -0.011541     -0.010005     -0.011387
     -5.97714     -5.38326     -2.38633        -0.002620      0.003073      0.009203
    -10.84149     -5.38326     -2.38633        -0.000082      0.003913      0.001951
     -8.40931     -1.17060     -2.38633        -0.002672      0.004451     -0.001344
     -3.54496     -1.17060     -2.38633        -0.000413      0.007265      0.001354
     -4.10564     -4.76998     -5.96905         0.020500      0.002535      0.017672
     -8.97000     -4.76998     -5.96905        -0.004038      0.004819     -0.003132
     -6.53782     -0.55733     -5.96905         0.002053      0.003447     -0.003193
     -1.67347     -0.55733     -5.96905         0.005012     -0.009430      0.007486
     -4.10564     -4.76998     -0.59497        -0.002741     -0.010982      0.009442
     -8.97000     -4.76998     -0.59497         0.022668     -0.012529      0.013058
     -6.53782     -0.55733     -0.59497         0.000612      0.004665     -0.005131
     -1.67347     -0.55733     -0.59497         0.002416      0.015977     -0.003805
     -4.51028     -6.69738     -9.55176         0.163506     -0.029898     -0.132892
     -9.37463     -6.69738     -9.55176         0.031356      0.006875     -0.022499
     -6.94245     -2.48472     -9.55176         0.000788     -0.003275     -0.011971
     -2.07810     -2.48472     -9.55176         0.007583     -0.002131     -0.016135
     -4.51028     -6.69738     -4.17769        -0.003349     -0.004349      0.009861
     -9.37463     -6.69738     -4.17769        -0.005122     -0.002620      0.007599
     -6.94245     -2.48472     -4.17769        -0.004294     -0.001913      0.005761
     -2.07810     -2.48472     -4.17769        -0.001899     -0.004025      0.004678
    -13.27367     -7.25470     -6.57045         0.009932     -0.008028      0.003283
     -8.40931     -7.25470     -6.57045        -0.015761      0.001076      0.016637
     -5.97714     -3.04205     -6.57045        -0.004387      0.023914      0.020346
    -10.84149     -3.04205     -6.57045        -0.000487     -0.003976      0.002016
    -13.27367     -7.25470     -1.19638        -0.010546      0.006772      0.014341
     -8.40931     -7.25470     -1.19638         0.007734      0.014188      0.024617
     -5.97714     -3.04205     -1.19638        -0.002663     -0.008217      0.003785
    -10.84149     -3.04205     -1.19638        -0.000862     -0.002070      0.003802
    -11.80681     -5.94058    -10.15317        -0.013143      0.000467      0.000188
     -6.94245     -5.94058    -10.15317        -0.201585      0.121539     -0.317122
     -4.51028     -1.72793    -10.15317        -0.004758      0.005108     -0.006939
     -9.37463     -1.72793    -10.15317        -0.001396      0.005350     -0.003578
    -11.80681     -5.94058     -4.77910         0.007127      0.001353      0.013061
     -6.94245     -5.94058     -4.77910         0.002502      0.001582      0.020849
     -4.51028     -1.72793     -4.77910         0.004498      0.003387      0.013704
     -9.37463     -1.72793     -4.77910         0.003574      0.000837      0.010357
    -11.40217     -7.86798     -8.36181         0.005735      0.004283     -0.005142
     -6.53782     -7.86798     -8.36181         0.057817      0.148119     -0.123552
     -4.10564     -3.65533     -8.36181         0.025444      0.020223     -0.011642
     -8.97000     -3.65533     -8.36181         0.001337     -0.001010     -0.001036
    -11.40217     -7.86798     -2.98774        -0.000618     -0.002953      0.015562
     -6.53782     -7.86798     -2.98774        -0.001555     -0.004025      0.020718
     -4.10564     -3.65533     -2.98774        -0.001017     -0.006526      0.018469
     -8.97000     -3.65533     -2.98774         0.000048     -0.006101      0.016598
     -5.99205     -6.47208     -8.97679        -0.019720     -0.033129      0.989480
    -10.85640     -6.47208     -8.95679        -0.006274      0.001382      0.027466
     -8.42422     -2.25943     -8.95679        -0.000362      0.002364      0.016957
     -3.55987     -2.25943     -8.95679        -0.004195     -0.002168      0.027593
     -5.99205     -6.47208     -3.58271        -0.000698      0.002165     -0.032653
    -10.85640     -6.47208     -3.58271        -0.000548      0.001989     -0.017885
     -8.42422     -2.25943     -3.58271         0.001652      0.003540     -0.014235
     -3.55987     -2.25943     -3.58271        -0.000832      0.002457     -0.017958
     -3.55987     -6.16588     -5.37407        -0.015512      0.009023     -0.024253
     -8.42422     -6.16588     -5.37407         0.012180     -0.007422     -0.024315
     -5.99205     -1.95323     -5.37407         0.001632     -0.011799     -0.018430
     -1.12770     -1.95323     -5.37407        -0.005949      0.008456     -0.011682
     -3.55987     -6.16588      0.00000         0.059309      0.008152     -0.041249
     -8.42422     -6.16588      0.00000        -0.100403     -0.007272     -0.041594
     -5.99205     -1.95323      0.00000         0.002900      0.001626      0.011717
     -1.12770     -1.95323      0.00000        -0.002318     -0.012663      0.017366
     -7.47331      0.00000     -7.16543        -0.007892      0.004187      0.017192
     -2.60896      0.00000     -7.16543         0.040524      0.046687     -0.041846
     -5.04114     -4.21265     -7.16543        -0.052238     -0.082207     -0.041453
     -9.90549     -4.21265     -7.16543         0.007014      0.001730      0.011627
     -7.47331      0.00000     -1.79136         0.008491     -0.009373     -0.011522
     -2.60896      0.00000     -1.79136         0.004056     -0.018009     -0.024272
     -5.04114     -4.21265     -1.79136         0.003880      0.014491     -0.024216
     -9.90549     -4.21265     -1.79136        -0.005237      0.007308     -0.018258
 -----------------------------------------------------------------------------------
    total drift:                                0.000174      0.000017      0.000147
```

## Frequencies at the wave vectors that the supercell holds, in THz

(0.000, 0.000, 0.500): 1.74 4.10 4.10 5.24 5.67 5.67 6.23 8.23 8.23 11.99 12.45 12.91 12.91 13.95 13.95 17.46 17.46 23.52 23.74 23.99 23.99 31.81 32.39 32.39 33.38 36.40 36.40

(0.500, 0.500, 0.500): 2.16 2.26 3.86 5.53 5.81 7.46 8.80 8.88 9.98 10.60 10.77 12.35 12.64 13.27 13.86 16.10 18.60 21.71 24.13 24.32 25.70 32.11 32.18 32.23 34.70 35.07 35.28

(0.000, 0.500, 0.000): 2.16 4.14 4.35 4.48 5.29 7.15 8.19 9.19 9.75 10.57 10.98 12.66 12.97 13.29 14.43 15.57 19.57 21.68 23.97 24.51 24.70 31.91 32.39 32.49 34.50 35.25 35.87

Further known sources of error: the phonons' missing dipole–dipole term.
